# Phonons of K2GeF6 in DFT: K2Ca2Ge3F18

Calculated with VASP (r²SCAN+rVV10) and phonopy.

## The displacements

| Run | Atom | Displacement (Å) | Energy above the undisplaced cell (meV) | Restoring force over displacement (eV/Å²) | Electronic steps |
| --- | --- | --- | --- | --- | --- |
| 1 | F 1 | −0.0157 −0.0090 −0.0085 | 7.15 | 10.160 | 40 |
| 2 | F 1 | −0.0157 0.0090 0.0085 | 1.97 | 7.469 | 14 |
| 3 | K 55 | −0.0157 −0.0090 −0.0085 | 5.63 | 2.782 | 16 |
| 4 | Ge 73 | −0.0157 −0.0090 −0.0085 | 11.68 | 40.175 | 20 |
| 5 | F 1 | 0.0157 0.0090 0.0085 | 7.79 | 10.536 | 26 |
| 6 | F 1 | 0.0157 −0.0090 −0.0085 | 2.38 | 7.679 | 16 |
| 7 | K 55 | 0.0157 0.0090 0.0085 | 5.42 | 2.795 | 37 |
| 8 | Ge 73 | 0.0157 0.0090 0.0085 | 11.70 | 40.167 | 22 |

## The run that the report quotes

```
DAV:  14    -0.665832338577E+03    0.29807E-04   -0.12339E-04  1104   0.196E-01    0.307E-01
DAV:  15    -0.665832339576E+03   -0.99890E-06   -0.11664E-04  1152   0.190E-01    0.791E-02
DAV:  16    -0.665832354346E+03   -0.14770E-04   -0.26308E-05   984   0.570E-02    0.104E-01
DAV:  17    -0.665832364407E+03   -0.10062E-04   -0.11521E-05   744   0.208E-02    0.884E-02
DAV:  18    -0.665832371082E+03   -0.66749E-05   -0.11059E-05   768   0.663E-02    0.406E-02
DAV:  19    -0.665832376058E+03   -0.49760E-05   -0.58728E-06   656   0.310E-02    0.710E-02
DAV:  20    -0.665832374709E+03    0.13490E-05   -0.33662E-06   528   0.283E-02
   1 F= -.66583237E+03 E0= -.66583237E+03  d E =-.598657E-11
```

```
  FREE ENERGIE OF THE ION-ELECTRON SYSTEM (eV)
  ---------------------------------------------------
  free  energy   TOTEN  =      -665.83237471 eV

  energy  without entropy=     -665.83237471  energy(sigma->0) =     -665.83237471
 POSITION                                       TOTAL-FORCE (eV/Angst)
 -----------------------------------------------------------------------------------
     -4.07739      5.56524     -5.56386        -0.007260      0.008380     -0.006772
     -4.07739      5.56524     -1.01103        -0.014348      0.008438     -0.013356
    -12.42023      0.74850     -1.01103        -0.007267      0.009747     -0.010967
     -6.85834     10.38198     -1.01103        -0.021395      0.010824     -0.014456
     -6.85834      0.74850     -5.56386        -0.013677      0.010553     -0.012262
     -6.85834      0.74850     -1.01103        -0.011864      0.009451     -0.009319
     -9.63928      5.56524     -5.56386        -0.019828      0.005191     -0.010174
     -9.63928      5.56524     -1.01103        -0.012211      0.005957     -0.008491
     -1.29644      0.74850     -1.01103        -0.158520      0.045015     -0.119405
     -5.56189      8.13647     -5.56386         0.003627     -0.010477     -0.006772
     -5.56189      8.13647     -1.01103         0.000133     -0.016644     -0.013356
    -13.90473      3.31973     -1.01103         0.004808     -0.011166     -0.010967
     -8.34284     12.95321     -1.01103        -0.040276     -0.159790     -0.119405
     -8.34284      3.31973     -5.56386        -0.005418     -0.019767     -0.010174
     -8.34284      3.31973     -1.01103        -0.000946     -0.013554     -0.008491
    -11.12378      8.13647     -5.56386         0.002301     -0.017122     -0.012262
    -11.12378      8.13647     -1.01103         0.002253     -0.015000     -0.009319
     -2.78094      3.31973     -1.01103        -0.001324     -0.023941     -0.014456
     -7.04639      5.56524     -5.56386         0.011403      0.006584      0.000535
     -7.04639      5.56524     -1.01103         0.011236      0.006487     -0.010896
    -15.38923      0.74850     -1.01103        -0.107306     -0.061953      0.030354
     -9.82734     10.38198     -1.01103         0.019429      0.014436     -0.011974
     -9.82734      0.74850     -5.56386         0.011317      0.009691     -0.013683
     -9.82734      0.74850     -1.01103         0.016667      0.009913     -0.011162
    -12.60828      5.56524     -5.56386         0.014051      0.004955     -0.013683
    -12.60828      5.56524     -1.01103         0.016918      0.009478     -0.011162
     -4.26544      0.74850     -1.01103         0.022217      0.009608     -0.011974
     -9.82734     -0.74850     -3.54180         0.010074     -0.004177      0.007350
     -9.82734      8.88498     -3.54180         0.017777     -0.007512      0.014020
     -9.82734      8.88498      1.01103         0.011678     -0.007561      0.009670
    -12.60829      4.06824      1.01103         0.020882     -0.004973      0.015428
     -4.26545      8.88498     -3.54180         0.021357     -0.010520      0.010858
    -12.60829      4.06824     -3.54180         0.014859     -0.009100      0.009845
     -7.04640      4.06824      1.01103         0.009091     -0.011716      0.011980
    -15.38924      8.88498     -3.54180        -0.123880      0.022571     -0.085549
     -7.04640      4.06824     -3.54180         0.013629     -0.009060      0.015468
     -8.34284     -3.31973     -3.54180        -0.042393     -0.118569     -0.085549
     -8.34284      6.31375     -3.54180        -0.001031      0.016333      0.015468
     -8.34284      6.31375      1.01103        -0.005600      0.013731      0.011980
    -11.12379      1.49701      1.01103         0.006134      0.020571      0.015428
     -2.78095      6.31375     -3.54180         0.001568      0.023756      0.010858
    -11.12379      1.49701     -3.54180        -0.000452      0.017418      0.009845
     -5.56190      1.49701      1.01103        -0.000709      0.013894      0.009670
    -13.90474      6.31375     -3.54180         0.001420      0.010813      0.007350
     -5.56190      1.49701     -3.54180         0.002382      0.019151      0.014020
     -6.85834     -0.74850     -3.54180        -0.011438     -0.000062      0.010455
     -6.85834      8.88498     -3.54180        -0.012500     -0.006520      0.012759
     -6.85834      8.88498      1.01103        -0.013808     -0.008114      0.008736
     -9.63929      4.06824      1.01103        -0.017228     -0.009947      0.023618
     -1.29645      8.88498     -3.54180        -0.136764     -0.078961      0.062320
     -9.63929      4.06824     -3.54180        -0.013987     -0.008076      0.013501
     -4.07740      4.06824      1.01103        -0.013930     -0.007901      0.008736
    -12.42024      8.88498     -3.54180        -0.005772     -0.009874      0.010455
     -4.07740      4.06824     -3.54180        -0.011897     -0.007565      0.012759
     -8.34284      8.02790     -5.91571         0.000699     -0.007201      0.003958
     -8.34284      8.02790     -1.36288         0.000308     -0.001484      0.011020
     -8.34284     -1.60558     -5.91571         0.011612     -0.004490      0.023150
     -2.78095      8.02790     -5.91571        -0.028310     -0.016345     -0.001145
    -11.12379      3.21116     -5.91571        -0.002634     -0.001521      0.020564
    -11.12379      3.21116     -1.36288        -0.003069     -0.001772      0.010762
    -13.90474      8.02790     -5.91571         0.001917      0.012301      0.023150
     -5.56190      3.21116     -5.91571        -0.005887      0.004205      0.003958
     -5.56190      3.21116     -1.36288        -0.001131      0.001008      0.011020
    -13.90473      1.60558      1.36288        -0.027521     -0.015889     -0.025596
     -5.56189      6.42232     -3.18995        -0.003157     -0.001823     -0.013880
     -5.56189      6.42232      1.36288        -0.001977     -0.001142     -0.004418
     -8.34284      1.60558      1.36288         0.000607     -0.007979     -0.020793
     -8.34284     11.23906      1.36288         0.011475     -0.005056     -0.001773
     -8.34284      1.60558     -3.18995         0.000202     -0.001647     -0.013591
     -2.78094      1.60558      1.36288         0.001359      0.012466     -0.001773
    -11.12378      6.42232     -3.18995        -0.001325      0.000999     -0.013591
    -11.12378      6.42232      1.36288        -0.006606      0.004515     -0.020793
     -0.01566     -0.00904     -0.00855         0.641135      0.370160      0.314001
     -8.34284      4.81674     -4.55283         0.010440      0.006028     -0.075616
     -8.34284      4.81674     -0.00000         0.010582      0.006109      0.046142
    -11.12379      0.00000     -0.00000        -0.038013     -0.003846     -0.003265
     -2.78095      4.81674     -4.55283         0.000518      0.008478     -0.003265
     -2.78095      4.81674      0.00000         0.016104     -0.017118      0.010435
     -5.56189      0.00000      0.00000         0.007601     -0.003790     -0.003265
     -5.56189      9.63348     -0.00000        -0.006773      0.022505      0.010435
     -5.56189      0.00000     -4.55283        -0.022338     -0.030997     -0.003265
 -----------------------------------------------------------------------------------
    total drift:                                0.004572      0.002546      0.004204
```

## Frequencies at the wave vectors that the supercell holds, in THz

(0.000, 0.333, 0.333): 1.71 2.72 2.72 3.01 3.24 3.24 3.49 3.49 4.12 4.37 4.37 5.40 6.84 6.84 7.71 9.00 9.68 9.68 9.93 11.06 11.06 14.69 14.69 17.31 18.46 19.01 19.01

(−0.333, −0.333, 0.000): 1.97 2.30 2.92 3.06 3.21 3.43 3.62 3.87 4.30 4.31 4.46 4.83 6.13 6.29 7.41 9.06 9.81 10.13 10.41 10.46 11.03 14.47 15.17 18.00 18.04 18.45 18.95
